# A search for the first reaction for S1: Rb3Cu2SeBr3

Its self-consistent runs, the preliminary ones and those for corrections included. Energies and band edges depend on the cutoff and k-points, and different programs and functionals share no zero
| Program | Functional | Cutoff (eV) | Cell | Å³/atom | k-points | Energy (eV) | Pressure (GPa) | Largest force (eV/Å) |
| --- | --- | --- | --- | --- | --- | --- | --- | --- |
| VASP | r2scan+rvv10 (spin) | 500 | Rb1Br1 | 35.125 | 10 | −32.89700 |  | 0.0000 |
| VASP | r2scan+rvv10 | 600 | Rb1Br1 | 33.980 | 8 | −32.90203 | 0.019 | 0.0000 |
| VASP | r2scan+rvv10 | 600 | Rb1Br1 | 33.980 | 20 | −32.90230 | 0.028 | 0.0000 |
| VASP | r2scan+rvv10 (spin) | 500 | Cu6Se4 | 17.336 | 8 | −121.78538 |  | 0.0428 |
| VASP | r2scan+rvv10 (spin) | 600 | Cu6Se4 | 17.065 | 12 | −121.77541 | 0.052 | 0.0056 |
| VASP | r2scan+rvv10 | 500 | Cu6Se4 | 17.065 | 26 | −121.79115 |  | 0.0293 |
| VASP | r2scan+rvv10 (spin) | 500 | Cu6Se4 | 17.065 | 26 | −121.79847 |  | 0.0217 |
| VASP | r2scan+rvv10 (spin) | 600 | Cu6Se4 | 17.065 | 42 | −121.77270 | −0.038 | 0.0101 |
| VASP | r2scan+rvv10 (spin) | 500 | Rb1Br1 | 41.707 | 8 | −32.89345 |  | 0.0000 |
| VASP | r2scan+rvv10 | 600 | Rb1Br1 | 40.230 | 8 | −32.89887 | 0.018 | 0.0000 |
| VASP | r2scan+rvv10 | 600 | Rb1Br1 | 40.230 | 16 | −32.89905 | 0.025 | 0.0000 |
| VASP | r2scan+rvv10 (spin) | 500 | Au3Cu2 | 15.310 | 15 | −169.52181 |  | 0.1201 |
| VASP | r2scan+rvv10 | 600 | Au3Cu2 | 14.932 | 21 | −169.67136 | 0.086 | 0.0027 |
| VASP | r2scan+rvv10 (spin) | 500 | Au3Cu2 | 14.932 | 45 | −169.61156 |  | 0.0231 |
| VASP | r2scan+rvv10 | 500 | Au3Cu2 | 14.932 | 45 | −169.61156 |  | 0.0299 |
| VASP | r2scan+rvv10 | 600 | Au3Cu2 | 14.932 | 72 | −169.62624 | −0.192 | 0.0134 |
| VASP | r2scan+rvv10 (spin) | 500 | Cu3Au1 | 13.121 | 10 | −81.07626 |  | 0.0000 |
| VASP | r2scan+rvv10 | 600 | Cu3Au1 | 12.886 | 14 | −81.08016 | 0.013 | 0.0000 |
| VASP | r2scan+rvv10 (spin) | 500 | Cu3Au1 | 12.886 | 28 | −81.22237 |  | 0.0000 |
| VASP | r2scan+rvv10 | 500 | Cu3Au1 | 12.886 | 28 | −81.22237 |  | 0.0000 |
| VASP | r2scan+rvv10 | 600 | Cu3Au1 | 12.886 | 91 | −81.22633 | −0.743 | 0.0000 |
| VASP | r2scan+rvv10 (spin) | 500 | Cu1Au1 | 14.618 | 24 | −60.08511 |  | 0.0000 |
| VASP | r2scan+rvv10 | 600 | Cu1Au1 | 14.321 | 70 | −60.08281 | 0.090 | 0.0000 |
| VASP | r2scan+rvv10 (spin) | 500 | Cu1Au1 | 14.321 | 144 | −60.07746 |  | 0.0000 |
| VASP | r2scan+rvv10 | 500 | Cu1Au1 | 14.321 | 144 | −60.07746 |  | 0.0000 |
| VASP | r2scan+rvv10 | 600 | Cu1Au1 | 14.321 | 336 | −60.07909 | 0.064 | 0.0000 |

Further known sources of error: forms, sites, paths or phases that the search missed.
